# Local structure and the atoms' vibrations: CsPoF3, polymorph S3

The nominal charges in CsPoF3 are Cs +1, Po +2 and F -1.

Local structure and the atoms' vibrations of polymorph S3: near contacts, from PET-MAD's harmonic phonons
| Pair | Contacts in the primitive cell | Mean length (Å) | Static variance (Å²) | Thermal σ² at 20 K (Å²) | At 300 K | Range of lengths (Å) | Range of σ² at 300 K |
| --- | --- | --- | --- | --- | --- | --- | --- |
| Cs–F | 74 | 3.202 | 0.0601 | 0.0082 | 0.0403 | 2.904 to 3.919 | 0.0183 to 0.0931 |
| Po–F | 24 | 2.148 | 0.0016 | 0.0024 | 0.0035 | 2.089 to 2.252 | 0.0029 to 0.0052 |

The atoms' vibrations in S3, where β is the reduced partition function ratio for a nominal isotope one unit heavier than the element's mean mass
| Element | Kinetic energy at 300 K (meV) | Mean force constant (N/m) | 1000 ln β per mass unit at 300 K | At 600 K |
| --- | --- | --- | --- | --- |
| F | 43.78 | 79 | 9.67 | 2.51 |
| Cs | 39.11 | 35 | 0.10 | 0.02 |
| Po | 40.26 | 256 | not calculated | not calculated |

Limits and warnings
The motion is harmonic, so the peaks are symmetric. These values have no error bar of their own.
For these phonons DFT's structure of S3 was relaxed afresh in PET-MAD, which changed it by 4.6% in volume and up to 0.80 Å in an atom's place. The phonons are those of the result, which can differ from the search's structure too.
With the force constants interpolated between the supercell's own wave vectors, S3 has imaginary modes down to 0.08i THz, which are left out of any sum that meets them. At q = (0, 1/8, 1/8) in the conventional cell's reciprocal axes, interpolation gives 0.08i THz, and a supercell that holds that wave vector gives 0.14 THz. So that mode is an artefact of the interpolation.
In S3 54% of the rms force at 600 K isn't harmonic, so its values at that temperature and above are rough.
For Cs in S3 42% of the rms force isn't harmonic at 300 K, so that element's motion is rough from there.
No separate long-range electric term is added to the phonons, so the splitting of longitudinal from transverse optical modes is missing at Γ and rough near it.
The Cs–F shell has no clear end, as the next distance after 3.919 Å is 4.166 Å.
No neutron scattering length is tabulated for Po in pymatgen, so no G(r) is given for neutrons.

Potential
The potential here is PET-MAD (pet-mad-s v1.6.0), an open one that learned r²SCAN and covers these elements. It has no spin–orbit coupling, and no bar covers that. Po is given a mass of 208.98, and the heat and damage of radioactive decay are left out.

Wall time and hardware
The phonons and the pair distributions, in PET-MAD, for S3 (40 atoms in the cell): 171 s on 60 CPU cores, of which the potential used 32.
